# Self-consistent phonons for S302: CsRbAgBrF2

Its self-consistent runs, the preliminary ones and those for corrections included. Energies and band edges depend on the cutoff and k-points, and different programs and functionals share no zero. A gap that is reported also takes in k-points off these meshes
| Program | Functional | Cutoff (eV) | Cell | Å³/atom | k-points | Energy (eV) | Band edges on its mesh (eV) | Pressure (GPa) | Largest force (eV/Å) |
| --- | --- | --- | --- | --- | --- | --- | --- | --- | --- |
| Our DFT code | r2scan+rvv10 | 500 | Cs2Rb2Ag2Br2F4 | 24.237 | 12 | −41958.20385 | 5.0088 7.5326 | −0.096 | 0.0185 |
| Our DFT code | r2scan+rvv10 | 500 | Cs2Rb2Ag2Br2F4 | 24.124 | 12 | −41958.20481 | 5.0969 7.5664 | 0.003 | 0.0020 |
| Our DFT code | r2scan+rvv10 | 500 | Cs2Rb2Ag2Br2F4 | 24.124 | 44 | −41958.20521 | 5.0974 7.5663 | 0.003 | 0.0031 |
| Our DFT code | r2scan+rvv10 | 500 | Cs2Rb2Ag2Br2F4 | 24.124 | 24 | −41958.20522 | 5.0486 7.7332 | 0.003 | 0.0031 |
| Our DFT code | r2scan+rvv10 | 500 | Cs8Rb8Ag8Br8F16 | 24.999 | 6 | −167830.43331 | 4.5114 7.1925 | −0.063 | 1.6399 |
| Our DFT code | r2scan+rvv10 | 500 | Cs8Rb8Ag8Br8F16 | 24.999 | 6 | −167830.94844 | 4.6864 7.1827 | −0.516 | 1.1738 |
| Our DFT code | r2scan+rvv10 | 500 | Cs8Rb8Ag8Br8F16 | 24.999 | 6 | −167830.66608 | 4.7298 7.2648 | 0.011 | 1.3429 |
| Our DFT code | r2scan+rvv10 | 500 | Cs8Rb8Ag8Br8F16 | 24.999 | 6 | −167830.74620 | 4.7644 7.2795 | −0.151 | 1.6246 |
| Our DFT code | r2scan+rvv10 | 500 | Cs8Rb8Ag8Br8F16 | 24.999 | 6 | −167830.38032 | 4.5827 7.1276 | −0.374 | 1.3389 |
| Our DFT code | r2scan+rvv10 | 500 | Cs8Rb8Ag8Br8F16 | 24.999 | 6 | −167830.75366 | 4.8054 7.1990 | −0.398 | 1.2993 |
| Our DFT code | r2scan+rvv10 | 500 | Cs8Rb8Ag8Br8F16 | 24.999 | 6 | −167830.44391 | 4.6362 7.2218 | −0.247 | 1.1310 |
| Our DFT code | r2scan+rvv10 | 500 | Cs8Rb8Ag8Br8F16 | 24.999 | 6 | −167831.09299 | 4.8864 7.2476 | −0.230 | 1.0826 |
| Our DFT code | r2scan+rvv10 | 500 | Cs8Rb8Ag8Br8F16 | 24.999 | 6 | −167830.83287 | 4.6540 7.1788 | −0.522 | 1.0512 |
| Our DFT code | r2scan+rvv10 | 500 | Cs8Rb8Ag8Br8F16 | 24.999 | 6 | −167831.29604 | 4.5150 7.3608 | −0.239 | 0.8707 |
| Our DFT code | r2scan+rvv10 | 500 | Cs8Rb8Ag8Br8F16 | 24.999 | 6 | −167831.00254 | 4.5899 7.2390 | −0.314 | 0.9124 |
| Our DFT code | r2scan+rvv10 | 500 | Cs8Rb8Ag8Br8F16 | 24.999 | 6 | −167829.81837 | 4.8099 7.1288 | 0.198 | 3.2253 |
| Our DFT code | r2scan+rvv10 | 500 | Cs8Rb8Ag8Br8F16 | 24.999 | 6 | −167830.74229 | 4.6416 7.1051 | −0.569 | 1.1118 |
| Our DFT code | r2scan+rvv10 | 500 | Cs8Rb8Ag8Br8F16 | 24.999 | 6 | −167830.47910 | 4.6931 7.3117 | 0.111 | 1.4376 |
